# A search for the first reaction for F2-1: YScAl16Hg2O28

Its self-consistent runs, the preliminary ones and those for corrections included. Energies and band edges depend on the cutoff and k-points, and different programs and functionals share no zero
| Program | Functional | Cutoff (eV) | Cell | Å³/atom | k-points | Energy (eV) | Pressure (GPa) | Largest force (eV/Å) |
| --- | --- | --- | --- | --- | --- | --- | --- | --- |
| VASP | r2scan+rvv10 (spin) | 500 | Al4O6 | 8.514 | 13 | −95.09788 |  | 0.0292 |
| VASP | r2scan+rvv10 | 600 | Al4O6 | 8.441 | 10 | −95.10422 | 0.030 | 0.0027 |
| VASP | r2scan+rvv10 | 600 | Al4O6 | 8.441 | 32 | −95.10554 | 0.064 | 0.0028 |
| VASP | r2scan+rvv10 (spin) | 500 | Hg4O4 | 16.745 | 16 | −221.33204 |  | 0.0650 |
| VASP | r2scan+rvv10 | 600 | Hg4O4 | 16.084 | 10 | −221.40338 | 0.040 | 0.0021 |
| VASP | r2scan+rvv10 | 600 | Hg4O4 | 16.084 | 36 | −221.39152 | 0.082 | 0.0040 |
| VASP | r2scan+rvv10 (spin) | 500 | Sc6Al2O12 | 11.014 | 6 | −239.67618 |  | 0.1189 |
| VASP | r2scan+rvv10 | 600 | Sc6Al2O12 | 10.898 | 6 | −239.73476 | 0.063 | 0.0097 |
| VASP | r2scan+rvv10 | 600 | Sc6Al2O12 | 10.898 | 20 | −239.73561 | 0.031 | 0.0108 |
| VASP | r2scan+rvv10 (spin) | 500 | Y12Al20O48 | 10.815 | 3 | −942.41381 |  | 0.0539 |
| VASP | r2scan+rvv10 | 600 | Y12Al20O48 | 10.757 | 3 | −942.42370 | 0.024 | 0.0019 |
| VASP | r2scan+rvv10 | 600 | Y12Al20O48 | 10.757 | 4 | −942.42467 | 0.025 | 0.0017 |
| VASP | r2scan+rvv10 (spin) | 500 | F4 | 16.223 | 26 | −11.47967 |  | 0.2208 |
| VASP | r2scan+rvv10 | 600 | F4 | 12.840 | 18 | −11.53380 | 0.093 | 0.0359 |
| VASP | r2scan+rvv10 | 600 | F4 | 13.051 | 21 | −11.53626 | −0.014 | 0.0031 |
| VASP | r2scan+rvv10 | 600 | F4 | 13.051 | 105 | −11.53536 | −0.111 | 0.0037 |
| VASP | r2scan+rvv10 (spin) | 500 | Mg2F4 | 10.788 | 20 | −42.61829 |  | 0.0567 |
| VASP | r2scan+rvv10 | 600 | Mg2F4 | 10.663 | 16 | −42.62235 | −0.072 | 0.0026 |
| VASP | r2scan+rvv10 | 600 | Mg2F4 | 10.663 | 63 | −42.62247 | −0.071 | 0.0030 |
| VASP | r2scan+rvv10 (spin) | 500 | Mg2F4 | 10.794 | 15 | −42.63151 |  | 0.0286 |
| VASP | r2scan+rvv10 | 600 | Mg2F4 | 10.663 | 12 | −42.62252 | −0.068 | 0.0003 |
| VASP | r2scan+rvv10 | 600 | Mg2F4 | 10.663 | 42 | −42.62253 | −0.066 | 0.0005 |
| VASP | r2scan+rvv10 (spin) | 500 | Mg4F8 | 10.657 | 12 | −85.18951 |  | 0.0199 |
| VASP | r2scan+rvv10 | 600 | Mg4F8 | 10.514 | 12 | −85.16950 | −0.092 | 0.0021 |
| VASP | r2scan+rvv10 | 600 | Mg4F8 | 10.514 | 39 | −85.16970 | −0.090 | 0.0026 |
| VASP | r2scan+rvv10 (spin) | 500 | Y4F12 | 12.029 | 10 | −186.58084 |  | 0.0472 |
| VASP | r2scan+rvv10 | 600 | Y4F12 | 11.842 | 9 | −186.55187 | 0.027 | 0.0176 |
| VASP | r2scan+rvv10 | 600 | Y4F12 | 11.842 | 30 | −186.55168 | 0.089 | 0.0165 |
| VASP | r2scan+rvv10 (spin) | 500 | Mg2Al4O8 | 9.405 | 8 | −127.36440 |  | 0.0184 |
| VASP | r2scan+rvv10 | 600 | Mg2Al4O8 | 9.365 | 4 | −127.35161 | 0.021 | 0.0004 |
| VASP | r2scan+rvv10 | 600 | Mg2Al4O8 | 9.365 | 16 | −127.35387 | 0.009 | 0.0000 |
| VASP | r2scan+rvv10 (spin) | 500 | Sc4O4F4 | 11.437 | 15 | −138.21558 |  | 0.0517 |
| VASP | r2scan+rvv10 | 600 | Sc4O4F4 | 11.313 | 10 | −138.22540 | 0.267 | 0.0083 |
| VASP | r2scan+rvv10 | 600 | Sc4O4F4 | 11.313 | 52 | −138.22609 | 0.219 | 0.0080 |
| VASP | r2scan+rvv10 (spin) | 500 | Mg4Hg4O2F12 | 12.451 | 3 | −315.54700 |  | 0.0493 |
| VASP | r2scan+rvv10 | 600 | Mg4Hg4O2F12 | 12.271 | 3 | −315.55153 | −0.130 | 0.0009 |
| VASP | r2scan+rvv10 | 600 | Mg4Hg4O2F12 | 12.271 | 8 | −315.55267 | −0.020 | 0.0018 |
